# Carrier masses: MnSnOF6, polymorph S7

The nominal charges in MnSnOF6 are Mn +4, Sn +4, O -2 and F -1.

Band edges (VASP, r²SCAN+U without spin–orbit coupling; interpolated by BoltzTraP2)
| State | Share that it stands for at 300 K | k-points | Valence top (eV) | Conduction bottom (eV) | Gap (eV) | Fit's miss at held-out points (meV) |
| --- | --- | --- | --- | --- | --- | --- |
| S7 | 1.00 | 112 | 0.390 | 2.605 | 2.215 | 1.3 |

Spins
U − J is 1.7 eV on Mn d, as fixed by matching HSE06's moment in this compound. The moments were started opposed, as in the lowest of the calculated orders that fit this cell, and the cell ended with 0.0 μB. That state is kept at every temperature.

Effective masses at 300 K and a net doping of 10¹⁷ per cm³, in mₑ (BoltzTraP2; the conductivity mass is the harmonic mean of three perpendicular axes; k and [u v w], a lattice direction within 8°, refer to the cell that was run, which may be oblique and unlike the conventional one, and directions in round brackets are Cartesian in its frame; ± is the largest change with a tenth of the k-points left out)
| State | Carriers | Edge at k | Valleys there, with spin | Band's width (eV) | Conductivity mass | Lightest | Heaviest | Density-of-states mass |
| --- | --- | --- | --- | --- | --- | --- | --- | --- |
| S7 | holes | (0, 0, 0) | 2 | 0.36 | 2.22 ± 0.06 | 1.5 along [0 0 1] | over 30 along [0 1 0] | 3.5 |
| S7 | electrons | (0.5, 0.5, 0.5) | 4 | 0.02 | over 30 | over 30 along [0 0 1] | over 30 along [−1 1 0] | flat |

The undoped crystal, with the gap for atoms at rest as these bands have it
| State | T (K) | Gap (eV) | N_c (per cm³) | N_v (per cm³) | Carriers of each kind (per cm³) |
| --- | --- | --- | --- | --- | --- |
| S7 | 300 | 2.22 | 5.3×10²¹ | 1.7×10²⁰ | 230 |
| S7 | 600 | 2.22 | 6.2×10²¹ | 3.9×10²⁰ | 7.7×10¹¹ |
| S7 | 900 | 2.22 | 6.6×10²¹ | 7.0×10²⁰ | 1.3×10¹⁵ |

The doped crystal at 300 K with one time between collisions (none for a conductivity mass over 3, and no Hall factor across an axis with such a mass)
| State | Carriers | Hall factor at 10¹⁷, for a field along the lightest, middle and heaviest axes |
| --- | --- | --- |
| S7 | holes | none, none, 1.01 |

No mobility from the Boltzmann equation
For holes and electrons: Moments that heat has disordered would scatter the carriers and change their bands, which this calculation leaves out.

Wall time and hardware
VASP, r²SCAN+U, the density and the bands at 112 k-points, with their fit; 36 atoms; 8644 s on 16 CPUs (AMD EPYC)
BoltzTraP2, four fits of the bands with their transport sums; 36 atoms; 10 s on 4 CPUs (AMD EPYC)
BoltzTraP2, one fit with the sums for the Hall factor; 36 atoms; 24 s on 16 CPUs (AMD EPYC)
